# Thermal expansion and heat capacity: Nb2V6SnO21, polymorph S2585

The nominal charges in Nb2V6SnO21 are Nb +5, V +5, Sn +2 and O -2.

Thermal expansion and heat capacity of polymorph S2585, from harmonic phonons in the learned potential
| At 300 K | Value | Error bar | The bar covers |
| --- | --- | --- | --- |
| Volume expansion, first order (10⁻⁶/K) | 17.4 | ±4.7 | supercell, mesh and strain; the two theories |
| Volume expansion, quasi-harmonic over volume (10⁻⁶/K) | 22.1 | ±5.2 | the two theories; the fit's range |
| Grüneisen parameter, αBV/Cv | 0.30 | ±0.08 | supercell, mesh and strain; the two theories |
| Cp (J/(K mol of atoms)) | 18.12 | ±0.02 | supercell, mesh and strain; the expansion's bar |
| Vibrational entropy (J/(K mol of atoms)) | 18.40 | ±0.01 | supercell, mesh and strain |
| Static bulk modulus (GPa) | 40.9 | ±0.1 | supercell, mesh and strain |
| Bulk modulus, quasi-harmonic over volume (GPa) | 36.8 | ±1.2 | the fit's range |
| Cp (J/(g K)) | 0.574 | ±0.001 | supercell, mesh and strain; the expansion's bar |
| Debye temperature of the hot limit, from the mean square frequency (K) | 898 | not calculated | nothing |

Linear expansion of S2585 at 300 K, to first order (10⁻⁶/K)
| Run | Along a | Along b | Along c | Least principal value | Middle | Greatest |
| --- | --- | --- | --- | --- | --- | --- |
| Main | 14.7 | −0.3 | 10.7 | −6.4 | 7.4 | 16.5 |
| Repeated with other settings | 14.8 | −0.5 | 10.4 | −6.9 | 7.9 | 16.3 |

Against temperature
| T (K) | Volume expansion, first order (10⁻⁶/K) | Volume expansion, quasi-harmonic over volume (10⁻⁶/K) | Cp, first order (J/(g K)) | Bulk modulus, quasi-harmonic over volume (GPa) |
| --- | --- | --- | --- | --- |
| 100 | 8.5 | 10.0 | 0.232 | 39.4 |
| 200 | 14.5 | 17.4 | 0.451 | 38.1 |
| 300 | 17.4 | 22.1 | 0.574 | 36.8 |
| 400 | 19.0 | 25.7 | 0.647 | 35.3 |
| 600 | 20.4 | 32.2 | 0.719 | 32.3 |
| 900 | 21.2 | 44.2 | 0.762 | 27.3 |

Sources of the error bar on the first-order volume expansion of S2585, added in quadrature
| Source | Arithmetic | Change (10⁻⁶/K) |
| --- | --- | --- |
| supercell, mesh and strain | 17.19 − 17.42 | −0.23 |
| the two theories | 22.10 − 17.42 | 4.68 |

Limits and warnings
No bar covers anharmonicity beyond the quasi-harmonic level or the functional's error.
The potential has no spins, so magnetic order, its heat capacity and its coupling to the lattice are left out.
No separate long-range electric term is added to the phonons, so the splitting of longitudinal from transverse optical modes is missing at Γ and rough near it.
Values above room temperature assume that the phase survives.

Wall time and hardware
The relaxation and the phonons at rest, under strain and at each volume, with their tests, in the learned potential, for S2585 (60 atoms in the cell): 228 s on one H100 and 20 CPU cores, both shared with up to five other calculations.
